# Tests for magnetic moments: Li4Fe2SnBr14

The nominal charges in Li4Fe2SnBr14 are Li +1, Fe +3, Sn +4 and Br -1.

Our DFT code, spin-polarised r²SCAN+U with U in eV of Fe 4.07, polymorph F1 (state S1), seeded moments: free atoms (some lines and columns)
Crystal: 21 atoms, lattice volume = 540.269 Å³
Starting moments: Σ|m| = 11.42 μB on 10 of 21 sites
SCF iter   1: F=-54575.021402 eV  dr2=4.33e2  M=4.274 μB ∫|m|=4.399 μB
SCF iter   2: F=-54924.497185 eV  dr2=3.82e1  M=10.000 μB ∫|m|=10.019 μB
SCF iter  10: F=-54951.359802 eV  dr2=2.79e-3  M=10.000 μB ∫|m|=10.068 μB
SCF iter  19: F=-54951.374272 eV  dr2=1.72e-6  M=10.000 μB ∫|m|=10.066 μB
SCF converged after 19 iterations
Magnetization: 10.0000 μB (83.0000 up, 73.0000 down)
Absolute magnetization: 10.0575 μB (∫|ρ↑−ρ↓|, with the PAW one-centre terms)
E sigma→0 (E₀):  -54951.374272 eV

Our DFT code, spin-polarised r²SCAN+U with U in eV of Fe 4.07, polymorph F1 (state S1), seeded moments: nominal charges (some lines and columns)
Crystal: 21 atoms, lattice volume = 540.269 Å³
Starting moments: Σ|m| = 10.92 μB on 10 of 21 sites
SCF iter   1: dr2=4.31e2  M=4.274 μB ∫|m|=4.386 μB
SCF iter   2: dr2=4.10e1  M=10.000 μB ∫|m|=10.022 μB
SCF iter  10: F=-54951.165128 eV  dr2=1.06e-2  M=10.000 μB ∫|m|=10.077 μB
SCF iter  18: F=-54951.374267 eV  dr2=6.48e-6  M=10.000 μB ∫|m|=10.066 μB
SCF converged after 18 iterations
Magnetization: 10.0000 μB (83.0000 up, 73.0000 down)
Absolute magnetization: 10.0575 μB (∫|ρ↑−ρ↓|, with the PAW one-centre terms)
E sigma→0 (E₀):  -54951.374267 eV

Our DFT code, spin-polarised r²SCAN+U with U in eV of Fe 4.07, polymorph F1 (state S1), seeded moments: last state (some lines and columns)
Crystal: 21 atoms, lattice volume = 540.269 Å³
Starting moments: Σ|m| = 9.24 μB on 10 of 21 sites
SCF iter   1: dr2=5.18e2  M=3.372 μB ∫|m|=3.511 μB
SCF iter   2: dr2=4.79e1  M=10.000 μB ∫|m|=10.018 μB
SCF iter   8: dr2=2.72e-2  M=10.000 μB ∫|m|=10.065 μB
SCF iter  14: F=-54951.374270 eV  dr2=1.66e-5  M=10.000 μB ∫|m|=10.066 μB
SCF converged after 14 iterations
Magnetization: 10.0000 μB (83.0000 up, 73.0000 down)
Absolute magnetization: 10.0575 μB (∫|ρ↑−ρ↓|, with the PAW one-centre terms)
E sigma→0 (E₀):  -54951.374270 eV

Our DFT code, spin-polarised r²SCAN+U with U in eV of Fe 3.97, polymorph S271, seeded moments: free atoms (some lines and columns)
Crystal: 21 atoms, lattice volume = 591.911 Å³
Starting moments: Σ|m| = 11.46 μB on 10 of 21 sites
SCF iter   1: F=-54621.217816 eV  dr2=3.83e2  M=4.593 μB ∫|m|=4.929 μB
SCF iter   2: F=-54924.322976 eV  dr2=3.76e1  M=10.000 μB ∫|m|=10.036 μB
SCF iter   9: F=-54951.015557 eV  dr2=9.11e-4  M=10.000 μB ∫|m|=10.096 μB
SCF iter  17: F=-54951.021773 eV  dr2=6.10e-6  M=10.000 μB ∫|m|=10.092 μB
SCF converged after 17 iterations
Magnetization: 10.0000 μB (83.0000 up, 73.0000 down)
Absolute magnetization: 10.0853 μB (∫|ρ↑−ρ↓|, with the PAW one-centre terms)
E sigma→0 (E₀):  -54951.021773 eV

Our DFT code, spin-polarised r²SCAN+U with U in eV of Fe 3.97, polymorph S271, seeded moments: nominal charges (some lines and columns)
Crystal: 21 atoms, lattice volume = 591.911 Å³
Starting moments: Σ|m| = 10.96 μB on 10 of 21 sites
SCF iter   1: dr2=3.80e2  M=4.615 μB ∫|m|=4.947 μB
SCF iter   2: dr2=4.11e1  M=10.000 μB ∫|m|=10.049 μB
SCF iter  10: F=-54950.936531 eV  dr2=2.02e-3  M=10.000 μB ∫|m|=10.094 μB
SCF iter  18: F=-54951.021774 eV  dr2=4.73e-6  M=10.000 μB ∫|m|=10.092 μB
SCF converged after 18 iterations
Magnetization: 10.0000 μB (83.0000 up, 73.0000 down)
Absolute magnetization: 10.0853 μB (∫|ρ↑−ρ↓|, with the PAW one-centre terms)
E sigma→0 (E₀):  -54951.021774 eV

Our DFT code, spin-polarised r²SCAN+U with U in eV of Fe 3.97, polymorph S271, seeded moments: last state (some lines and columns)
Crystal: 21 atoms, lattice volume = 591.911 Å³
Starting moments: Σ|m| = 9 μB on 10 of 21 sites
SCF iter   1: dr2=4.57e2  M=2.840 μB ∫|m|=3.262 μB
SCF iter   2: dr2=4.96e1  M=10.000 μB ∫|m|=10.034 μB
SCF iter   9: dr2=3.31e-3  M=10.000 μB ∫|m|=10.090 μB
SCF iter  16: F=-54951.021778 eV  dr2=1.15e-6  M=10.000 μB ∫|m|=10.092 μB
SCF converged after 16 iterations
Magnetization: 10.0000 μB (83.0000 up, 73.0000 down)
Absolute magnetization: 10.0853 μB (∫|ρ↑−ρ↓|, with the PAW one-centre terms)
E sigma→0 (E₀):  -54951.021778 eV

Our DFT code, spin-polarised r²SCAN+U with U in eV of Fe 4.07, polymorph F2 (state F2-1), seeded moments: free atoms (some lines and columns)
Crystal: 42 atoms, lattice volume = 1083.202 Å³
Starting moments: Σ|m| = 22.86 μB on 20 of 42 sites
SCF iter   1: F=-109176.131187 eV  dr2=8.39e2  M=8.553 μB ∫|m|=9.118 μB
SCF iter   2: F=-109848.660895 eV  dr2=7.68e1  M=20.000 μB ∫|m|=20.046 μB
SCF iter  11: F=-109902.692279 eV  dr2=6.16e-2  M=20.000 μB ∫|m|=20.133 μB
SCF iter  21: F=-109902.744383 eV  dr2=7.67e-6  M=20.000 μB ∫|m|=20.131 μB
SCF converged after 21 iterations
Magnetization: 20.0000 μB (166.0000 up, 146.0000 down)
Absolute magnetization: 20.1143 μB (∫|ρ↑−ρ↓|, with the PAW one-centre terms)
E sigma→0 (E₀):  -109902.744383 eV

Our DFT code, spin-polarised r²SCAN+U with U in eV of Fe 4.07, polymorph F2 (state F2-1), seeded moments: nominal charges (some lines and columns)
Crystal: 42 atoms, lattice volume = 1083.202 Å³
Starting moments: Σ|m| = 21.86 μB on 20 of 42 sites
SCF iter   1: dr2=8.35e2  M=8.548 μB ∫|m|=9.091 μB
SCF iter   2: dr2=8.25e1  M=20.000 μB ∫|m|=20.054 μB
SCF iter  10: F=-109902.318123 eV  dr2=8.53e-3  M=20.000 μB ∫|m|=20.157 μB
SCF iter  18: F=-109902.744375 eV  dr2=1.38e-5  M=20.000 μB ∫|m|=20.131 μB
SCF converged after 18 iterations
Magnetization: 20.0000 μB (166.0000 up, 146.0000 down)
Absolute magnetization: 20.1143 μB (∫|ρ↑−ρ↓|, with the PAW one-centre terms)
E sigma→0 (E₀):  -109902.744375 eV

Our DFT code, spin-polarised r²SCAN+U with U in eV of Fe 4.07, polymorph F2 (state F2-1), seeded moments: last state (some lines and columns)
Crystal: 42 atoms, lattice volume = 1083.202 Å³
Starting moments: Σ|m| = 18.48 μB on 20 of 42 sites
SCF iter   1: dr2=9.84e2  M=7.028 μB ∫|m|=7.511 μB
SCF iter   2: dr2=9.53e1  M=20.000 μB ∫|m|=20.041 μB
SCF iter   8: dr2=4.79e-2  M=20.000 μB ∫|m|=20.128 μB
SCF iter  14: F=-109902.744379 eV  dr2=4.12e-5  M=20.000 μB ∫|m|=20.131 μB
SCF converged after 14 iterations
Magnetization: 20.0000 μB (166.0000 up, 146.0000 down)
Absolute magnetization: 20.1143 μB (∫|ρ↑−ρ↓|, with the PAW one-centre terms)
E sigma→0 (E₀):  -109902.744379 eV

Our DFT code, spin-polarised r²SCAN+U with U in eV of Fe 4.07, polymorph F3 (state S18), seeded moments: free atoms (some lines and columns)
Crystal: 21 atoms, lattice volume = 544.995 Å³
Starting moments: Σ|m| = 11.48 μB on 10 of 21 sites
SCF iter   1: F=-54490.560451 eV  dr2=5.21e2  M=3.650 μB ∫|m|=3.803 μB
SCF iter   2: F=-54923.337148 eV  dr2=3.98e1  M=10.000 μB ∫|m|=10.022 μB
SCF iter   8: F=-54951.319689 eV  dr2=3.14e-2  M=10.000 μB ∫|m|=10.071 μB
SCF iter  14: F=-54951.362086 eV  dr2=1.25e-5  M=10.000 μB ∫|m|=10.066 μB
SCF converged after 14 iterations
Magnetization: 10.0000 μB (83.0000 up, 73.0000 down)
Absolute magnetization: 10.0581 μB (∫|ρ↑−ρ↓|, with the PAW one-centre terms)
E sigma→0 (E₀):  -54951.362086 eV

Our DFT code, spin-polarised r²SCAN+U with U in eV of Fe 4.07, polymorph F3 (state S18), seeded moments: nominal charges (some lines and columns)
Crystal: 21 atoms, lattice volume = 544.995 Å³
Starting moments: Σ|m| = 10.98 μB on 10 of 21 sites
SCF iter   1: dr2=5.17e2  M=3.675 μB ∫|m|=3.811 μB
SCF iter   2: dr2=4.27e1  M=10.000 μB ∫|m|=10.025 μB
SCF iter  10: F=-54951.149329 eV  dr2=1.57e-2  M=10.000 μB ∫|m|=10.078 μB
SCF iter  18: F=-54951.362090 eV  dr2=5.93e-6  M=10.000 μB ∫|m|=10.066 μB
SCF converged after 18 iterations
Magnetization: 10.0000 μB (83.0000 up, 73.0000 down)
Absolute magnetization: 10.0580 μB (∫|ρ↑−ρ↓|, with the PAW one-centre terms)
E sigma→0 (E₀):  -54951.362090 eV

Our DFT code, spin-polarised r²SCAN+U with U in eV of Fe 4.07, polymorph F3 (state S18), seeded moments: last state (some lines and columns)
Crystal: 21 atoms, lattice volume = 544.995 Å³
Starting moments: Σ|m| = 9.26 μB on 10 of 21 sites
SCF iter   1: dr2=6.56e2  M=2.069 μB ∫|m|=2.258 μB
SCF iter   2: dr2=5.01e1  M=10.000 μB ∫|m|=10.019 μB
SCF iter   8: dr2=4.26e-2  M=10.000 μB ∫|m|=10.065 μB
SCF iter  14: F=-54951.362091 eV  dr2=2.06e-5  M=10.000 μB ∫|m|=10.066 μB
SCF converged after 14 iterations
Magnetization: 10.0000 μB (83.0000 up, 73.0000 down)
Absolute magnetization: 10.0580 μB (∫|ρ↑−ρ↓|, with the PAW one-centre terms)
E sigma→0 (E₀):  -54951.362091 eV

Our DFT code, spin-polarised r²SCAN+U with U in eV of Fe 4.08, polymorph S100, seeded moments: free atoms (some lines and columns)
Crystal: 42 atoms, lattice volume = 1088.694 Å³
Starting moments: Σ|m| = 22.88 μB on 20 of 42 sites
SCF iter   1: F=-109086.784287 eV  dr2=9.32e2  M=7.920 μB ∫|m|=8.393 μB
SCF iter   2: F=-109846.940923 eV  dr2=7.86e1  M=20.000 μB ∫|m|=20.042 μB
SCF iter   8: F=-109902.341487 eV  dr2=5.93e-2  M=20.000 μB ∫|m|=20.140 μB
SCF iter  15: F=-109902.430241 eV  dr2=1.65e-5  M=20.000 μB ∫|m|=20.133 μB
SCF converged after 15 iterations
Magnetization: 20.0000 μB (166.0000 up, 146.0000 down)
Absolute magnetization: 20.1171 μB (∫|ρ↑−ρ↓|, with the PAW one-centre terms)
E sigma→0 (E₀):  -109902.430241 eV

Our DFT code, spin-polarised r²SCAN+U with U in eV of Fe 4.08, polymorph S100, seeded moments: nominal charges (some lines and columns)
Crystal: 42 atoms, lattice volume = 1088.694 Å³
Starting moments: Σ|m| = 21.88 μB on 20 of 42 sites
SCF iter   1: dr2=9.27e2  M=7.961 μB ∫|m|=8.410 μB
SCF iter   2: dr2=8.44e1  M=20.000 μB ∫|m|=20.049 μB
SCF iter  10: F=-109902.005748 eV  dr2=1.17e-2  M=20.000 μB ∫|m|=20.161 μB
SCF iter  18: F=-109902.430225 eV  dr2=2.80e-5  M=20.000 μB ∫|m|=20.133 μB
SCF converged after 18 iterations
Magnetization: 20.0000 μB (166.0000 up, 146.0000 down)
Absolute magnetization: 20.1172 μB (∫|ρ↑−ρ↓|, with the PAW one-centre terms)
E sigma→0 (E₀):  -109902.430225 eV

Our DFT code, spin-polarised r²SCAN+U with U in eV of Fe 4.08, polymorph S100, seeded moments: last state (some lines and columns)
Crystal: 42 atoms, lattice volume = 1088.694 Å³
Starting moments: Σ|m| = 18.41 μB on 19 of 42 sites
SCF iter   1: dr2=1.13e3  M=5.065 μB ∫|m|=5.641 μB
SCF iter   2: dr2=9.87e1  M=20.000 μB ∫|m|=20.032 μB
SCF iter   8: dr2=7.59e-2  M=20.000 μB ∫|m|=20.131 μB
SCF iter  14: F=-109902.430248 eV  dr2=3.82e-5  M=20.000 μB ∫|m|=20.133 μB
SCF converged after 14 iterations
Magnetization: 20.0000 μB (166.0000 up, 146.0000 down)
Absolute magnetization: 20.1170 μB (∫|ρ↑−ρ↓|, with the PAW one-centre terms)
E sigma→0 (E₀):  -109902.430248 eV

Our DFT code, spin-polarised r²SCAN+U with U in eV of Fe 4.01, polymorph S1226, seeded moments: free atoms (some lines and columns)
Crystal: 42 atoms, lattice volume = 1282.873 Å³
Starting moments: Σ|m| = 22.85 μB on 20 of 42 sites
SCF iter   1: F=-108820.537493 eV  dr2=1.23e3  M=1.553 μB ∫|m|=3.615 μB
SCF iter   2: F=-109824.530094 eV  dr2=1.07e2  M=20.000 μB ∫|m|=20.099 μB
SCF iter   8: F=-109900.931070 eV  dr2=5.80e-2  M=20.000 μB ∫|m|=20.187 μB
SCF iter  15: F=-109900.973860 eV  dr2=5.54e-6  M=20.000 μB ∫|m|=20.186 μB
SCF converged after 15 iterations
Magnetization: 20.0000 μB (166.0000 up, 146.0000 down)
Absolute magnetization: 20.1737 μB (∫|ρ↑−ρ↓|, with the PAW one-centre terms)
E sigma→0 (E₀):  -109900.973860 eV

Our DFT code, spin-polarised r²SCAN+U with U in eV of Fe 4.01, polymorph S1226, seeded moments: nominal charges (some lines and columns)
Crystal: 42 atoms, lattice volume = 1282.873 Å³
Starting moments: Σ|m| = 21.85 μB on 20 of 42 sites
SCF iter   1: dr2=1.23e3  M=1.594 μB ∫|m|=3.533 μB
SCF iter   2: dr2=1.15e2  M=20.000 μB ∫|m|=20.137 μB
SCF iter  10: F=-109900.763330 eV  dr2=4.53e-2  M=20.000 μB ∫|m|=20.193 μB
SCF iter  18: F=-109900.973849 eV  dr2=1.46e-5  M=20.000 μB ∫|m|=20.186 μB
SCF converged after 18 iterations
Magnetization: 20.0000 μB (166.0000 up, 146.0000 down)
Absolute magnetization: 20.1739 μB (∫|ρ↑−ρ↓|, with the PAW one-centre terms)
E sigma→0 (E₀):  -109900.973849 eV

Our DFT code, spin-polarised r²SCAN+U with U in eV of Fe 4.01, polymorph S1226, seeded moments: last state (some lines and columns)
Crystal: 42 atoms, lattice volume = 1282.873 Å³
Starting moments: Σ|m| = 17.79 μB on 18 of 42 sites
SCF iter   1: dr2=1.27e3  M=0.739 μB ∫|m|=2.671 μB
SCF iter   2: dr2=1.50e3  M=4.000 μB ∫|m|=6.798 μB
SCF iter  10: F=-109900.943435 eV  dr2=2.20e-2  M=20.000 μB ∫|m|=20.151 μB
SCF iter  18: F=-109900.973866 eV  dr2=1.52e-6  M=20.000 μB ∫|m|=20.186 μB
SCF converged after 18 iterations
Magnetization: 20.0000 μB (166.0000 up, 146.0000 down)
Absolute magnetization: 20.1737 μB (∫|ρ↑−ρ↓|, with the PAW one-centre terms)
E sigma→0 (E₀):  -109900.973866 eV

Our DFT code, spin-polarised r²SCAN+U with U in eV of Fe 3.96, polymorph S1497, seeded moments: free atoms (some lines and columns)
Crystal: 21 atoms, lattice volume = 647.395 Å³
Starting moments: Σ|m| = 11.43 μB on 10 of 21 sites
SCF iter   1: F=-54521.497754 eV  dr2=4.92e2  M=2.934 μB ∫|m|=3.547 μB
SCF iter   2: F=-54919.761131 eV  dr2=4.37e1  M=10.000 μB ∫|m|=10.050 μB
SCF iter   8: F=-54950.414875 eV  dr2=3.69e-2  M=10.000 μB ∫|m|=10.085 μB
SCF iter  15: F=-54950.448265 eV  dr2=3.58e-6  M=10.000 μB ∫|m|=10.092 μB
SCF converged after 15 iterations
Magnetization: 10.0000 μB (83.0000 up, 73.0000 down)
Absolute magnetization: 10.0854 μB (∫|ρ↑−ρ↓|, with the PAW one-centre terms)
E sigma→0 (E₀):  -54950.448265 eV

Our DFT code, spin-polarised r²SCAN+U with U in eV of Fe 3.96, polymorph S1497, seeded moments: nominal charges (some lines and columns)
Crystal: 21 atoms, lattice volume = 647.395 Å³
Starting moments: Σ|m| = 10.93 μB on 10 of 21 sites
SCF iter   1: dr2=4.89e2  M=2.960 μB ∫|m|=3.562 μB
SCF iter   2: dr2=4.73e1  M=10.000 μB ∫|m|=10.065 μB
SCF iter  10: F=-54950.363099 eV  dr2=5.35e-3  M=10.000 μB ∫|m|=10.094 μB
SCF iter  18: F=-54950.448264 eV  dr2=4.84e-6  M=10.000 μB ∫|m|=10.092 μB
SCF converged after 18 iterations
Magnetization: 10.0000 μB (83.0000 up, 73.0000 down)
Absolute magnetization: 10.0853 μB (∫|ρ↑−ρ↓|, with the PAW one-centre terms)
E sigma→0 (E₀):  -54950.448264 eV

Our DFT code, spin-polarised r²SCAN+U with U in eV of Fe 3.96, polymorph S1497, seeded moments: last state (some lines and columns)
Crystal: 21 atoms, lattice volume = 647.395 Å³
Starting moments: Σ|m| = 8.99 μB on 10 of 21 sites
SCF iter   1: dr2=5.71e2  M=1.607 μB ∫|m|=2.124 μB
SCF iter   2: dr2=5.44e1  M=10.000 μB ∫|m|=10.039 μB
SCF iter   9: dr2=6.81e-3  M=10.000 μB ∫|m|=10.090 μB
SCF iter  16: F=-54950.448268 eV  dr2=2.03e-6  M=10.000 μB ∫|m|=10.092 μB
SCF converged after 16 iterations
Magnetization: 10.0000 μB (83.0000 up, 73.0000 down)
Absolute magnetization: 10.0853 μB (∫|ρ↑−ρ↓|, with the PAW one-centre terms)
E sigma→0 (E₀):  -54950.448268 eV

Our DFT code, spin-polarised r²SCAN+U with U in eV of Fe 4.07, polymorph S20, seeded moments: free atoms (some lines and columns)
Crystal: 42 atoms, lattice volume = 1087.148 Å³
Starting moments: Σ|m| = 22.9 μB on 20 of 42 sites
SCF iter   1: F=-109115.597582 eV  dr2=9.02e2  M=7.635 μB ∫|m|=8.270 μB
SCF iter   2: F=-109588.358072 eV  dr2=3.89e2  M=16.000 μB ∫|m|=16.759 μB
SCF iter  10: F=-109902.699048 eV  dr2=4.27e-2  M=20.000 μB ∫|m|=20.117 μB
SCF iter  19: F=-109902.751940 eV  dr2=2.84e-6  M=20.000 μB ∫|m|=20.133 μB
SCF converged after 19 iterations
Magnetization: 20.0000 μB (166.0000 up, 146.0000 down)
Absolute magnetization: 20.1162 μB (∫|ρ↑−ρ↓|, with the PAW one-centre terms)
E sigma→0 (E₀):  -109902.751940 eV

Our DFT code, spin-polarised r²SCAN+U with U in eV of Fe 4.07, polymorph S20, seeded moments: nominal charges (some lines and columns)
Crystal: 42 atoms, lattice volume = 1087.148 Å³
Starting moments: Σ|m| = 21.9 μB on 20 of 42 sites
SCF iter   1: dr2=8.98e2  M=7.645 μB ∫|m|=8.262 μB
SCF iter   2: dr2=3.96e2  M=16.000 μB ∫|m|=16.814 μB
SCF iter  10: F=-109902.492003 eV  dr2=1.25e-1  M=20.000 μB ∫|m|=20.146 μB
SCF iter  18: F=-109902.751933 eV  dr2=8.19e-6  M=20.000 μB ∫|m|=20.133 μB
SCF converged after 18 iterations
Magnetization: 20.0000 μB (166.0000 up, 146.0000 down)
Absolute magnetization: 20.1163 μB (∫|ρ↑−ρ↓|, with the PAW one-centre terms)
E sigma→0 (E₀):  -109902.751933 eV

Our DFT code, spin-polarised r²SCAN+U with U in eV of Fe 4.07, polymorph S20, seeded moments: last state (some lines and columns)
Crystal: 42 atoms, lattice volume = 1087.148 Å³
Starting moments: Σ|m| = 18.5 μB on 20 of 42 sites
SCF iter   1: dr2=1.07e3  M=6.096 μB ∫|m|=6.564 μB
SCF iter   2: dr2=9.69e1  M=20.000 μB ∫|m|=20.044 μB
SCF iter   8: dr2=5.78e-2  M=20.000 μB ∫|m|=20.130 μB
SCF iter  14: F=-109902.751935 eV  dr2=3.79e-5  M=20.000 μB ∫|m|=20.133 μB
SCF converged after 14 iterations
Magnetization: 20.0000 μB (166.0000 up, 146.0000 down)
Absolute magnetization: 20.1162 μB (∫|ρ↑−ρ↓|, with the PAW one-centre terms)
E sigma→0 (E₀):  -109902.751935 eV

Our DFT code, spin-polarised r²SCAN+U with U in eV of Fe 4.07, polymorph S27, seeded moments: free atoms (some lines and columns)
Crystal: 42 atoms, lattice volume = 1082.416 Å³
Starting moments: Σ|m| = 22.88 μB on 20 of 42 sites
SCF iter   1: F=-109035.954698 eV  dr2=9.85e2  M=7.467 μB ∫|m|=7.839 μB
SCF iter   2: F=-109847.326200 eV  dr2=7.88e1  M=20.000 μB ∫|m|=20.041 μB
SCF iter   8: F=-109902.651453 eV  dr2=5.42e-2  M=20.000 μB ∫|m|=20.142 μB
SCF iter  15: F=-109902.732677 eV  dr2=6.91e-6  M=20.000 μB ∫|m|=20.132 μB
SCF converged after 15 iterations
Magnetization: 20.0000 μB (166.0000 up, 146.0000 down)
Absolute magnetization: 20.1155 μB (∫|ρ↑−ρ↓|, with the PAW one-centre terms)
E sigma→0 (E₀):  -109902.732677 eV

Our DFT code, spin-polarised r²SCAN+U with U in eV of Fe 4.07, polymorph S27, seeded moments: nominal charges (some lines and columns)
Crystal: 42 atoms, lattice volume = 1082.416 Å³
Starting moments: Σ|m| = 21.88 μB on 20 of 42 sites
SCF iter   1: dr2=9.79e2  M=7.504 μB ∫|m|=7.859 μB
SCF iter   2: dr2=8.45e1  M=20.000 μB ∫|m|=20.046 μB
SCF iter  10: F=-109902.307839 eV  dr2=2.92e-2  M=20.000 μB ∫|m|=20.154 μB
SCF iter  18: F=-109902.732669 eV  dr2=1.34e-5  M=20.000 μB ∫|m|=20.132 μB
SCF converged after 18 iterations
Magnetization: 20.0000 μB (166.0000 up, 146.0000 down)
Absolute magnetization: 20.1154 μB (∫|ρ↑−ρ↓|, with the PAW one-centre terms)
E sigma→0 (E₀):  -109902.732669 eV

Our DFT code, spin-polarised r²SCAN+U with U in eV of Fe 4.07, polymorph S27, seeded moments: last state (some lines and columns)
Crystal: 42 atoms, lattice volume = 1082.416 Å³
Starting moments: Σ|m| = 18.54 μB on 20 of 42 sites
SCF iter   1: dr2=1.22e3  M=4.770 μB ∫|m|=5.172 μB
SCF iter   2: dr2=9.92e1  M=20.000 μB ∫|m|=20.037 μB
SCF iter   8: dr2=7.56e-2  M=20.000 μB ∫|m|=20.129 μB
SCF iter  14: F=-109902.732676 eV  dr2=3.88e-5  M=20.000 μB ∫|m|=20.132 μB
SCF converged after 14 iterations
Magnetization: 20.0000 μB (166.0000 up, 146.0000 down)
Absolute magnetization: 20.1154 μB (∫|ρ↑−ρ↓|, with the PAW one-centre terms)
E sigma→0 (E₀):  -109902.732676 eV

Our DFT code, spin-polarised r²SCAN+U with U in eV of Fe 4.06, polymorph S72, seeded moments: free atoms (some lines and columns)
Crystal: 21 atoms, lattice volume = 551.669 Å³
Starting moments: Σ|m| = 11.46 μB on 10 of 21 sites
SCF iter   1: F=-54499.122563 eV  dr2=5.12e2  M=3.750 μB ∫|m|=3.888 μB
SCF iter   2: F=-54923.244405 eV  dr2=4.00e1  M=10.000 μB ∫|m|=10.022 μB
SCF iter   8: F=-54951.281397 eV  dr2=3.07e-2  M=10.000 μB ∫|m|=10.072 μB
SCF iter  15: F=-54951.323283 eV  dr2=3.85e-6  M=10.000 μB ∫|m|=10.066 μB
SCF converged after 15 iterations
Magnetization: 10.0000 μB (83.0000 up, 73.0000 down)
Absolute magnetization: 10.0584 μB (∫|ρ↑−ρ↓|, with the PAW one-centre terms)
E sigma→0 (E₀):  -54951.323283 eV

Our DFT code, spin-polarised r²SCAN+U with U in eV of Fe 4.06, polymorph S72, seeded moments: nominal charges (some lines and columns)
Crystal: 21 atoms, lattice volume = 551.669 Å³
Starting moments: Σ|m| = 10.96 μB on 10 of 21 sites
SCF iter   1: dr2=5.09e2  M=3.771 μB ∫|m|=3.895 μB
SCF iter   2: dr2=4.29e1  M=10.000 μB ∫|m|=10.025 μB
SCF iter  10: F=-54951.112713 eV  dr2=1.62e-2  M=10.000 μB ∫|m|=10.078 μB
SCF iter  19: F=-54951.323286 eV  dr2=1.51e-6  M=10.000 μB ∫|m|=10.066 μB
SCF converged after 19 iterations
Magnetization: 10.0000 μB (83.0000 up, 73.0000 down)
Absolute magnetization: 10.0583 μB (∫|ρ↑−ρ↓|, with the PAW one-centre terms)
E sigma→0 (E₀):  -54951.323286 eV

Our DFT code, spin-polarised r²SCAN+U with U in eV of Fe 4.06, polymorph S72, seeded moments: last state (some lines and columns)
Crystal: 21 atoms, lattice volume = 551.669 Å³
Starting moments: Σ|m| = 9.28 μB on 10 of 21 sites
SCF iter   1: dr2=6.57e2  M=1.963 μB ∫|m|=2.159 μB
SCF iter   2: dr2=5.08e1  M=10.000 μB ∫|m|=10.018 μB
SCF iter   8: dr2=4.60e-2  M=10.000 μB ∫|m|=10.065 μB
SCF iter  15: F=-54951.323289 eV  dr2=1.63e-6  M=10.000 μB ∫|m|=10.066 μB
SCF converged after 15 iterations
Magnetization: 10.0000 μB (83.0000 up, 73.0000 down)
Absolute magnetization: 10.0583 μB (∫|ρ↑−ρ↓|, with the PAW one-centre terms)
E sigma→0 (E₀):  -54951.323289 eV
